# Powder patterns and thermal motion: Cs3K4Hg9Au2Cl27, polymorph S105

DFT here is VASP in r²SCAN+rVV10.

The nominal charges in Cs3K4Hg9Au2Cl27 are Cs +1, K +1, Hg +2, Au +1 and Cl -1.

Conventional cell of polymorph S105 at 300 K, from DFT's static cell and the learned potential's expansion by zero-point and thermal motion together
| Space group | a (Å) | b | c | α (°) | β | γ |
| --- | --- | --- | --- | --- | --- | --- |
| P1 | 9.169 | 9.506 | 16.091 | 102.0 | 93.8 | 97.2 |

Its highest X-ray peaks from 2θ = 3.1° to 70°, simulated for a wavelength of 1.5406 Å and lines 0.12° wide, each given by the reflection that adds the most at its top, and how far the learned potential's own cell would shift that
| h k l | d (Å) | 2θ (°) | Peak's height (highest = 100) | Shift in 2θ (°) |
| --- | --- | --- | --- | --- |
| 1 0 1 | 7.538 | 11.73 | 100 | 0.12 |
| 0 2 −3 | 3.900 | 22.78 | 27 | −0.08 |
| 1 2 −2 | 3.841 | 23.14 | 15 | −0.28 |
| 2 0 2 | 3.769 | 23.59 | 36 | 0.25 |
| 1 1 −5 | 3.051 | 29.25 | 26 | −0.25 |
| −1 3 1 | 2.887 | 30.95 | 21 | −0.12 |

Mean square displacements in S105 at 300 K, in the learned potential (Å²)
| Cl | K | Cs | Au | Hg |
| --- | --- | --- | --- | --- |
| 0.0584 | 0.0695 | 0.0475 | 0.0578 | 0.0454 |

Limits and warnings
Texture, absorption, anomalous scattering and diffuse scattering are left out.
Neutrons are strongly absorbed by natural Hg, and that absorption is left out.
In S105 60% of the rms force at 300 K isn't harmonic, so its values at that temperature and above are rough.
For K in S105 41% of the rms force isn't harmonic at 100 K, so that element's motion is rough from there.
No separate long-range electric term is added to the phonons, so the splitting of longitudinal from transverse optical modes is missing at Γ and rough near it.
